# A shear to the peak of the stress for S1: Mg5Sb4S2O9

Its self-consistent runs, the preliminary ones and those for corrections included. Energies and band edges depend on the cutoff and k-points, and different programs and functionals share no zero. A gap that is reported also takes in k-points off these meshes
| Program | Functional | Cutoff (eV) | Cell | Å³/atom | k-points | Energy (eV) | Band edges on its mesh (eV) | Pressure (GPa) | Largest force (eV/Å) |
| --- | --- | --- | --- | --- | --- | --- | --- | --- | --- |
| Our DFT code | r2scan+rvv10 | 500 | Mg10Sb8O18S4 | 16.160 | 10 | −85119.37764 | 6.1603 9.0038 | −0.012 | 0.0095 |
| Our DFT code | r2scan+rvv10 | 500 | Mg10Sb8O18S4 | 16.160 | 37 | −85119.37749 | 6.1758 8.9076 | −0.012 | 0.0095 |
| Our DFT code | r2scan+rvv10 | 500 | Mg10Sb8O18S4 | 16.160 | 16 | −85119.37009 | 6.1657 8.9644 | −0.013 | 0.0009 |
| Our DFT code | r2scan+rvv10 | 500 | Mg10Sb8O18S4 | 16.322 | 16 | −85119.34658 | 6.0353 8.8507 | −0.550 | 0.0016 |
| Our DFT code | r2scan+rvv10 | 500 | Mg10Sb8O18S4 | 16.322 | 16 | −85119.35143 | 6.0366 8.8591 | −0.484 | 0.0015 |
| Our DFT code | r2scan+rvv10 | 500 | Mg10Sb8O18S4 | 16.322 | 16 | −85119.35981 | 6.0453 8.8554 | −0.259 | 0.0009 |
| Our DFT code | r2scan+rvv10 | 500 | Mg10Sb8O18S4 | 16.160 | 16 | −85119.36119 | 6.1845 8.9688 | −0.051 | 0.0008 |
| Our DFT code | r2scan+rvv10 | 500 | Mg10Sb8O18S4 | 16.160 | 16 | −85119.36510 | 6.1723 8.9782 | −0.003 | 0.0015 |
| Our DFT code | r2scan+rvv10 | 500 | Mg10Sb8O18S4 | 16.149 | 16 | −85119.37027 | 6.1720 8.9706 | 0.003 | 0.0005 |
| Our DFT code | r2scan+rvv10 | 500 | Mg10Sb8O18S4 | 16.150 | 16 | −85119.37026 | 6.1708 8.9695 | 0.000 | 0.0005 |
| Our DFT code | r2scan+rvv10 | 500 | Mg10Sb8O18S4 | 16.120 | 16 | −85119.25736 | 6.2100 8.9170 | 0.135 | 0.0006 |
| Our DFT code | r2scan+rvv10 | 500 | Mg10Sb8O18S4 | 16.192 | 16 | −85119.25895 | 6.1543 8.8673 | −0.011 | 0.0015 |
| Our DFT code | r2scan+rvv10 | 500 | Mg10Sb8O18S4 | 16.191 | 16 | −85119.25895 | 6.1554 8.8675 | −0.001 | 0.0008 |
| Our DFT code | r2scan+rvv10 | 500 | Mg10Sb8O18S4 | 16.246 | 16 | −85118.90390 | 6.1713 8.7078 | 0.199 | 0.0014 |
| Our DFT code | r2scan+rvv10 | 500 | Mg10Sb8O18S4 | 16.374 | 16 | −85118.91217 | 6.0781 8.6171 | 0.028 | 0.0005 |
| Our DFT code | r2scan+rvv10 | 500 | Mg10Sb8O18S4 | 16.414 | 16 | −85118.91281 | 6.0502 8.5881 | 0.004 | 0.0025 |
| Our DFT code | r2scan+rvv10 | 500 | Mg10Sb8O18S4 | 16.636 | 16 | −85118.43949 | 5.9491 8.3258 | 0.312 | 0.0011 |
| Our DFT code | r2scan+rvv10 | 500 | Mg10Sb8O18S4 | 16.983 | 16 | −85118.54248 | 5.7049 8.1748 | 0.165 | 0.0016 |
| Our DFT code | r2scan+rvv10 | 500 | Mg10Sb8O18S4 | 17.300 | 16 | −85118.60958 | 5.5096 8.0725 | −0.037 | 0.0018 |
| Our DFT code | r2scan+rvv10 | 500 | Mg10Sb8O18S4 | 17.565 | 16 | −85118.59482 | 5.3357 7.9642 | 0.094 | 0.0024 |
| Our DFT code | r2scan+rvv10 | 500 | Mg10Sb8O18S4 | 17.404 | 16 | −85118.63264 | 5.4408 8.0234 | −0.081 | 0.0021 |
| Our DFT code | r2scan+rvv10 | 500 | Mg10Sb8O18S4 | 17.373 | 16 | −85118.63457 | 5.4630 8.0354 | −0.047 | 0.0010 |
| Our DFT code | r2scan+rvv10 | 500 | Mg10Sb8O18S4 | 17.332 | 16 | −85118.63556 | 5.4916 8.0511 | 0.002 | 0.0020 |
| Our DFT code | r2scan+rvv10 | 500 | Mg10Sb8O18S4 | 16.303 | 16 | −85119.11066 | 6.1004 8.7285 | −0.038 | 0.0013 |
| Our DFT code | r2scan+rvv10 | 500 | Mg10Sb8O18S4 | 16.276 | 16 | −85119.11119 | 6.1198 8.7481 | −0.006 | 0.0009 |
| Our DFT code | r2scan+rvv10 | 500 | Mg10Sb8O18S4 | 16.525 | 16 | −85118.68178 | 6.0014 8.4518 | 0.125 | 0.0012 |
| Our DFT code | r2scan+rvv10 | 500 | Mg10Sb8O18S4 | 16.683 | 16 | −85118.69570 | 5.8853 8.3552 | 0.064 | 0.0009 |
| Our DFT code | r2scan+rvv10 | 500 | Mg10Sb8O18S4 | 16.872 | 16 | −85118.70434 | 5.7440 8.2565 | 0.029 | 0.0023 |
| Our DFT code | r2scan+rvv10 | 500 | Mg10Sb8O18S4 | 16.964 | 16 | −85118.70598 | 5.6762 8.2133 | 0.001 | 0.0011 |
| Our DFT code | r2scan+rvv10 | 500 | Mg10Sb8O18S4 | 16.984 | 16 | −85118.70652 | 5.6616 8.2033 | −0.007 | 0.0020 |
| Our DFT code | r2scan+rvv10 | 500 | Mg10Sb8O18S4 | 17.004 | 16 | −85118.70700 | 5.6478 8.1944 | −0.002 | 0.0008 |
| Our DFT code | r2scan+rvv10 | 500 | Mg10Sb8O18S4 | 17.076 | 16 | −85118.71450 | 5.6153 8.1567 | −0.086 | 0.0011 |
| Our DFT code | r2scan+rvv10 | 500 | Mg10Sb8O18S4 | 17.336 | 16 | −85118.69677 | 5.4493 8.0434 | −0.002 | 0.0006 |
| Our DFT code | r2scan+rvv10 | 500 | Mg10Sb8O18S4 | 17.108 | 16 | −85118.72929 | 5.5985 8.1398 | −0.054 | 0.0020 |
| Our DFT code | r2scan+rvv10 | 500 | Mg10Sb8O18S4 | 17.101 | 16 | −85118.73009 | 5.6043 8.1438 | −0.016 | 0.0027 |
| Our DFT code | r2scan+rvv10 | 500 | Mg10Sb8O18S4 | 17.096 | 16 | −85118.73005 | 5.6077 8.1466 | −0.001 | 0.0012 |
| Our DFT code | r2scan+rvv10 | 500 | Mg10Sb8O18S4 | 16.345 | 16 | −85119.01725 | 6.0846 8.6681 | −0.012 | 0.0005 |
| Our DFT code | r2scan+rvv10 | 500 | Mg10Sb8O18S4 | 16.334 | 16 | −85119.01735 | 6.0926 8.6760 | 0.001 | 0.0022 |
| Our DFT code | r2scan+rvv10 | 500 | Mg10Sb8O18S4 | 16.483 | 16 | −85118.80074 | 6.0164 8.5105 | 0.043 | 0.0007 |
| Our DFT code | r2scan+rvv10 | 500 | Mg10Sb8O18S4 | 16.542 | 16 | −85118.80222 | 5.9739 8.4712 | 0.016 | 0.0008 |
| Our DFT code | r2scan+rvv10 | 500 | Mg10Sb8O18S4 | 16.570 | 16 | −85118.80245 | 5.9528 8.4519 | 0.003 | 0.0019 |
